# Searches of neighbouring compositions: CoSn4S2N2O12

DFT here is VASP in r²SCAN+rVV10. “The potential” is a learned interatomic potential.

CoSnS2O8, as DFT relaxed it:
P-1; a 4.782, b 4.817, c 14.778, α 87.3, β 88.0, γ 63.7
Co 1e 0.500 0.500 0.000
Co 1h 0.500 0.500 0.500
Sn 2i 0.458 0.596 0.249
S 2i 0.155 0.149 0.114
S 2i 0.849 0.875 0.390
O 2i 0.710 0.217 0.394
O 2i 0.574 0.138 0.916
O 2i 0.776 0.792 0.302
O 2i 0.153 0.114 0.216
O 2i 0.748 0.743 0.467
O 2i 0.198 0.427 0.089
O 2i 0.197 0.756 0.392
O 2i 0.857 0.181 0.081
Co has 6 O at 2.04–2.14 Å; Sn has 5 O at 2.29–2.70 Å; S has 4 O at 1.45–1.51 Å.

The relaxation of CoSnS2O8 on the coarser k-mesh, printed by the script:
step   energy/eV  volume/Å³  force/(eV/Å)  pressure/GPa  cycles
   1  -235.12852    308.596        0.4755         0.943      85
   2  -235.13297    302.464        0.4858         1.945      35
   3  -235.16552    305.156        0.1569        -0.343      28
   4  -235.15431     305.76        0.1794        -0.461       5
   5  -235.17188    305.524        0.0858         0.084      27
   6  -235.17518    305.156        0.0448        -0.223      35
   7  -235.17763     303.94        0.0638         0.011      34
   8  -235.17967    304.289         0.074          0.01       5
   9  -235.16352    305.717         0.231        -0.195      33
  10  -235.18099    304.816        0.0221         0.002      34

VASP's OSZICAR for CoSnS2O8, on the final 6×5×2 k-mesh:
       N       E                     dE             d eps       ncg     rms          rms(c)
DAV:   1     0.376054147415E+04    0.37605E+04   -0.82336E+04 30600   0.742E+03
DAV:   2     0.103661288324E+04   -0.27239E+04   -0.24358E+04 29952   0.201E+03
DAV:   3    -0.333520433397E+02   -0.10700E+04   -0.99480E+03 30608   0.816E+02
DAV:   4    -0.267329814164E+03   -0.23398E+03   -0.22254E+03 29280   0.398E+02
DAV:   5    -0.315330600775E+03   -0.48001E+02   -0.46924E+02 30440   0.246E+02
DAV:   6    -0.321894313708E+03   -0.65637E+01   -0.64165E+01 30296   0.920E+01    0.477E+01
DAV:   7    -0.237981278002E+03    0.83913E+02   -0.93310E+01 28568   0.177E+02    0.271E+01
DAV:   8    -0.238491890163E+03   -0.51061E+00   -0.24538E+01 29424   0.109E+02    0.385E+01
DAV:   9    -0.234948900661E+03    0.35430E+01   -0.66839E+00 28888   0.725E+01    0.208E+01
DAV:  10    -0.233502175192E+03    0.14467E+01   -0.10414E+01 28352   0.637E+01    0.936E+00
DAV:  11    -0.234326497177E+03   -0.82432E+00   -0.25892E+00 30144   0.192E+01    0.852E+00
DAV:  12    -0.234865603187E+03   -0.53911E+00   -0.42423E-01 30368   0.166E+01    0.580E+00
DAV:  13    -0.234996949873E+03   -0.13135E+00   -0.48344E-01 30464   0.231E+01    0.298E+00
DAV:  14    -0.235131191479E+03   -0.13424E+00   -0.21736E-01 30504   0.148E+01    0.146E+00
DAV:  15    -0.235145942601E+03   -0.14751E-01   -0.65167E-02 30280   0.400E+00    0.128E+00
DAV:  16    -0.235157336506E+03   -0.11394E-01   -0.10212E-02 30672   0.262E+00    0.111E+00
DAV:  17    -0.235166591415E+03   -0.92549E-02   -0.13204E-02 29424   0.502E+00    0.899E-01
DAV:  18    -0.235172145042E+03   -0.55536E-02   -0.21237E-02 30408   0.477E+00    0.666E-01
DAV:  19    -0.235174611272E+03   -0.24662E-02   -0.19008E-02 30320   0.546E+00    0.416E-01
DAV:  20    -0.235176612739E+03   -0.20015E-02   -0.80587E-03 29976   0.151E+00    0.326E-01
DAV:  21    -0.235176900662E+03   -0.28792E-03   -0.11678E-03 28824   0.111E+00    0.259E-01
DAV:  22    -0.235177161745E+03   -0.26108E-03   -0.74277E-04 25400   0.115E+00    0.204E-01
DAV:  23    -0.235177492510E+03   -0.33076E-03   -0.99859E-04 25072   0.163E+00    0.150E-01
DAV:  24    -0.235177814345E+03   -0.32184E-03   -0.19968E-03 27296   0.182E+00    0.113E-01
DAV:  25    -0.235178239459E+03   -0.42511E-03   -0.15679E-03 28856   0.137E+00    0.909E-02
DAV:  26    -0.235178611001E+03   -0.37154E-03   -0.53567E-04 29480   0.399E-01    0.753E-02
DAV:  27    -0.235178806388E+03   -0.19539E-03   -0.14206E-04 18184   0.529E-01    0.700E-02
DAV:  28    -0.235179045556E+03   -0.23917E-03   -0.20437E-04 21568   0.388E-01    0.667E-02
DAV:  29    -0.235179126068E+03   -0.80512E-04   -0.67166E-05 18640   0.129E-01    0.645E-02
DAV:  30    -0.235179334405E+03   -0.20834E-03   -0.10697E-04 17632   0.339E-01    0.641E-02
DAV:  31    -0.235179759851E+03   -0.42545E-03   -0.12653E-03 25064   0.106E+00    0.771E-02
DAV:  32    -0.235180085536E+03   -0.32569E-03   -0.32746E-04 22448   0.201E-01    0.619E-02
DAV:  33    -0.235180334925E+03   -0.24939E-03   -0.36429E-04 20600   0.586E-01    0.639E-02
DAV:  34    -0.235180438509E+03   -0.10358E-03   -0.26170E-03 27152   0.143E+00    0.928E-02
DAV:  35    -0.235181122195E+03   -0.68369E-03   -0.60033E-04 24592   0.309E-01    0.627E-02
DAV:  36    -0.235181183704E+03   -0.61510E-04   -0.10885E-03 24440   0.980E-01    0.795E-02
DAV:  37    -0.235181510690E+03   -0.32699E-03   -0.24605E-04 23568   0.139E-01    0.553E-02
DAV:  38    -0.235181574413E+03   -0.63724E-04   -0.17591E-04 19224   0.396E-01    0.606E-02
DAV:  39    -0.235181643144E+03   -0.68731E-04   -0.52506E-05 16512   0.140E-01    0.474E-02
DAV:  40    -0.235181690487E+03   -0.47343E-04   -0.24664E-04 21880   0.446E-01    0.526E-02
DAV:  41    -0.235181713049E+03   -0.22562E-04   -0.78107E-05 17904   0.280E-01    0.304E-02
DAV:  42    -0.235181775872E+03   -0.62823E-04   -0.20183E-04 21000   0.435E-01    0.312E-02
DAV:  43    -0.235181832612E+03   -0.56740E-04   -0.90677E-05 17960   0.134E-01    0.254E-02
DAV:  44    -0.235181829973E+03    0.26393E-05   -0.89842E-06 12440   0.728E-02
   1 F= -.23518183E+03 E0= -.23518183E+03  d E =-.617366E-44  mag=     5.9999

CoSO3, as DFT relaxed it:
P1; a 6.347, b 6.398, c 6.441, α 94.7, β 104.2, γ 102.2
Co 0.353 0.085 0.132
Co 0.397 0.475 0.524
Co 0.850 0.615 0.899
Co 0.833 0.929 0.290
S 0.850 0.417 0.400
S 0.379 0.578 0.027
S 0.307 0.975 0.604
S 0.969 0.973 0.004
O 0.382 0.423 0.186
O 0.370 0.147 0.468
O 0.744 0.502 0.564
O 0.506 0.523 0.870
O 0.413 0.063 0.830
O 0.708 0.199 0.293
O 0.393 0.791 0.537
O 0.068 0.386 0.508
O 0.493 0.797 0.148
O 0.061 0.916 0.560
O 0.860 0.566 0.239
O 0.152 0.566 0.907
Co has 4 to 6 O at 1.99–2.37 Å; S has 0 or 4 O at 1.44–1.51 Å.

The relaxation of CoSO3 on the coarser k-mesh, printed by the script:
step   energy/eV  volume/Å³  force/(eV/Å)  pressure/GPa  cycles
   1  -181.36841      246.4        0.5578         0.529      66
   2  -181.35409    241.501        0.5503         2.116      31
   3  -181.41738    244.656        0.2907        -0.364      28
   4  -181.42101    244.656        0.3252        -0.318       5
   5  -181.40221    249.578        0.3239        -1.859      29
   6  -181.43944     245.01         0.176        -0.205      42
   7  -181.44102    245.179        0.1371         0.141      43
   8  -181.44492     245.28        0.0486        -0.021      19
   9  -181.44572    245.155        0.0256         0.006      10
  10   -181.4458    245.345        0.0192         -0.15      13

VASP's OSZICAR for CoSO3, on the final 4×4×4 k-mesh:
       N       E                     dE             d eps       ncg     rms          rms(c)
DAV:   1    -0.181445557555E+03   -0.18145E+03   -0.14132E-04 23010   0.157E-01    0.143E-02
DAV:   2    -0.181445556926E+03    0.62940E-06   -0.42709E-06 12490   0.516E-02    0.125E-02
DAV:   3    -0.181445556007E+03    0.91906E-06   -0.87533E-06 12370   0.141E-01    0.801E-03
DAV:   4    -0.181445555962E+03    0.45035E-07   -0.18126E-06 10080   0.292E-02    0.815E-03
DAV:   5    -0.181445556218E+03   -0.25641E-06   -0.12842E-06 10080   0.280E-02
   1 F= -.18144556E+03 E0= -.18144556E+03  d E =-.548031E-33  mag=    12.0000

CoSO2, as DFT relaxed it:
P21/m; a 4.890, b 6.456, c 6.589, α 90.0, β 91.0, γ 90.0
Co 2d 0.500 0.000 0.500
Co 2e 0.872 0.750 0.226
S 2e 0.648 0.250 0.725
S 2e 0.003 0.750 0.744
O 4f 0.183 0.566 0.734
O 2e 0.835 0.750 0.924
O 2e 0.811 0.750 0.564
Co has 4 O at 1.99–2.25 Å; S has 0 or 4 O at 1.46–1.50 Å.

The relaxation of CoSO2 on the coarser k-mesh, printed by the script:
step   energy/eV  volume/Å³  force/(eV/Å)  pressure/GPa  cycles
   1  -150.25674    212.197        0.7989        -0.506      42
   2  -150.29897    208.332        0.6821         0.296      31
   3  -150.36691    206.552        0.2793         0.303      24
   4  -150.37188    206.643        0.2187         0.565      29
   5  -150.39842    207.563        0.0883        -0.209      28
   6  -150.40045    207.188        0.1276        -0.027      26
   7  -150.40075     207.26        0.0677         0.166      18
   8  -150.40179    207.417        0.0386        -0.004      17
   9  -150.40241    207.554        0.0221         0.122      14
  10  -150.40215    207.916        0.0112         0.213      11
  11  -150.33793     214.74        0.1686        -2.902      19
  12  -150.40093     208.46        0.0211        -0.459      26
  13  -150.40203    208.094        0.0024        -0.394      11
  14  -150.40221     207.97        0.0112         0.006      19

VASP's OSZICAR for CoSO2, on the final 5×4×4 k-mesh:
       N       E                     dE             d eps       ncg     rms          rms(c)
DAV:   1     0.359022273925E+04    0.35902E+04   -0.67829E+04 18580   0.356E+03
DAV:   2     0.688982196857E+03   -0.29012E+04   -0.26678E+04 18440   0.127E+03
DAV:   3    -0.686235982565E+02   -0.75761E+03   -0.69848E+03 23940   0.812E+02
DAV:   4    -0.196848493292E+03   -0.12822E+03   -0.11869E+03 24044   0.395E+02
DAV:   5    -0.215227967179E+03   -0.18379E+02   -0.17686E+02 24112   0.194E+02
DAV:   6    -0.218250248527E+03   -0.30223E+01   -0.28745E+01 24200   0.520E+01    0.412E+01
DAV:   7    -0.149554242253E+03    0.68696E+02   -0.12040E+02 21184   0.254E+02    0.193E+01
DAV:   8    -0.151978607904E+03   -0.24244E+01   -0.24624E+01 24184   0.107E+02    0.337E+01
DAV:   9    -0.148736929776E+03    0.32417E+01   -0.51893E+00 22640   0.809E+01    0.111E+01
DAV:  10    -0.149698897601E+03   -0.96197E+00   -0.39592E+00 23344   0.421E+01    0.798E+00
DAV:  11    -0.150179046290E+03   -0.48015E+00   -0.12578E+00 24008   0.259E+01    0.491E+00
DAV:  12    -0.150332705030E+03   -0.15366E+00   -0.40039E-01 23536   0.192E+01    0.228E+00
DAV:  13    -0.150389376053E+03   -0.56671E-01   -0.14345E-01 23696   0.941E+00    0.118E+00
DAV:  14    -0.150408106111E+03   -0.18730E-01   -0.28663E-02 24176   0.547E+00    0.857E-01
DAV:  15    -0.150418552412E+03   -0.10446E-01   -0.81513E-03 24024   0.306E+00    0.802E-01
DAV:  16    -0.150427745179E+03   -0.91928E-02   -0.35936E-03 24136   0.236E+00    0.789E-01
DAV:  17    -0.150438677462E+03   -0.10932E-01   -0.36322E-03 23560   0.274E+00    0.804E-01
DAV:  18    -0.150418563001E+03    0.20114E-01   -0.78020E-03 23720   0.454E+00    0.750E-01
DAV:  19    -0.150390469529E+03    0.28093E-01   -0.28852E-02 24024   0.746E+00    0.685E-01
DAV:  20    -0.150392311966E+03   -0.18424E-02   -0.90566E-03 23880   0.179E+00    0.647E-01
DAV:  21    -0.150389499495E+03    0.28125E-02   -0.11697E-02 23264   0.513E+00    0.510E-01
DAV:  22    -0.150393425085E+03   -0.39256E-02   -0.72428E-03 24072   0.304E+00    0.363E-01
DAV:  23    -0.150396930277E+03   -0.35052E-02   -0.39206E-03 24224   0.236E+00    0.277E-01
DAV:  24    -0.150397091898E+03   -0.16162E-03   -0.38939E-03 23640   0.293E+00    0.246E-01
DAV:  25    -0.150398970717E+03   -0.18788E-02   -0.14110E-03 22680   0.160E+00    0.172E-01
DAV:  26    -0.150400465258E+03   -0.14945E-02   -0.21195E-03 22424   0.198E+00    0.128E-01
DAV:  27    -0.150401356203E+03   -0.89095E-03   -0.15737E-03 21816   0.113E+00    0.119E-01
DAV:  28    -0.150401860617E+03   -0.50441E-03   -0.44121E-04 20472   0.848E-01    0.939E-02
DAV:  29    -0.150402296765E+03   -0.43615E-03   -0.13198E-03 21608   0.150E+00    0.935E-02
DAV:  30    -0.150402746454E+03   -0.44969E-03   -0.54148E-04 21528   0.660E-01    0.605E-02
DAV:  31    -0.150402905696E+03   -0.15924E-03   -0.60838E-04 20904   0.109E+00    0.900E-02
DAV:  32    -0.150403112554E+03   -0.20686E-03   -0.26278E-04 19936   0.366E-01    0.739E-02
DAV:  33    -0.150403223961E+03   -0.11141E-03   -0.14391E-04 17888   0.560E-01    0.412E-02
DAV:  34    -0.150403269962E+03   -0.46001E-04   -0.10723E-04 16728   0.317E-01    0.391E-02
DAV:  35    -0.150403319857E+03   -0.49895E-04   -0.71956E-05 15800   0.369E-01    0.246E-02
DAV:  36    -0.150403349834E+03   -0.29977E-04   -0.12530E-04 17776   0.348E-01    0.192E-02
DAV:  37    -0.150403371992E+03   -0.22158E-04   -0.48297E-05 13368   0.224E-01    0.168E-02
DAV:  38    -0.150403379975E+03   -0.79833E-05   -0.15709E-05 10624   0.137E-01    0.818E-03
DAV:  39    -0.150403376051E+03    0.39248E-05   -0.68382E-06 10272   0.932E-02
   1 F= -.15040338E+03 E0= -.15040338E+03  d E =-.619677E-21  mag=    12.0000

Co3O4, as DFT relaxed it:
Fd-3m (origin choice 1); a 8.278, b 8.278, c 8.278, α 90.0, β 90.0, γ 90.0
Co 16c 0.625 0.875 0.375
Co 8b 0.250 0.750 0.250
O 32e 0.368 0.368 0.368
Co has 4 or 6 O at 1.89–2.01 Å.

The relaxation of Co3O4 on the coarser k-mesh, printed by the script:
step   energy/eV  volume/Å³  force/(eV/Å)  pressure/GPa  cycles
   1  -144.76432    130.181        2.1707        21.007      22
   2   -146.0123    138.167        1.0684         6.153      17
   3  -146.26728    141.381        0.1156          0.54      14
   4  -146.27021    141.805        0.0023         0.069      14

VASP's OSZICAR for Co3O4, on the final 7×7×7 k-mesh:
       N       E                     dE             d eps       ncg     rms          rms(c)
DAV:   1     0.482505020260E+04    0.48251E+04   -0.63430E+04 11904   0.463E+03
DAV:   2     0.135980246969E+04   -0.34652E+04   -0.31159E+04 11160   0.164E+03
DAV:   3     0.777528455394E+02   -0.12820E+04   -0.12010E+04 14640   0.105E+03
DAV:   4    -0.161990086309E+03   -0.23974E+03   -0.20937E+03 15016   0.585E+02
DAV:   5    -0.226516082441E+03   -0.64526E+02   -0.56421E+02 15112   0.392E+02
DAV:   6    -0.239025924887E+03   -0.12510E+02   -0.11762E+02 15072   0.196E+02    0.509E+01
DAV:   7    -0.146754951202E+03    0.92271E+02   -0.14899E+02 14048   0.334E+02    0.214E+01
DAV:   8    -0.148846969288E+03   -0.20920E+01   -0.40834E+01 15784   0.188E+02    0.396E+01
DAV:   9    -0.144690198914E+03    0.41568E+01   -0.10699E+01 15408   0.117E+02    0.109E+01
DAV:  10    -0.145548947712E+03   -0.85875E+00   -0.24441E+00 13232   0.546E+01    0.763E+00
DAV:  11    -0.146019569550E+03   -0.47062E+00   -0.15405E+00 15544   0.293E+01    0.550E+00
DAV:  12    -0.146165181886E+03   -0.14561E+00   -0.46643E-01 13912   0.268E+01    0.282E+00
DAV:  13    -0.146258319482E+03   -0.93138E-01   -0.20892E-01 14280   0.879E+00    0.181E+00
DAV:  14    -0.146279652945E+03   -0.21333E-01   -0.62649E-02 14008   0.908E+00    0.658E-01
DAV:  15    -0.146284238876E+03   -0.45859E-02   -0.14421E-02 15376   0.329E+00    0.711E-01
DAV:  16    -0.146283970002E+03    0.26887E-03   -0.48724E-03 14744   0.361E+00    0.261E-01
DAV:  17    -0.146284322144E+03   -0.35214E-03   -0.14543E-03 15112   0.869E-01    0.145E-01
DAV:  18    -0.146284602372E+03   -0.28023E-03   -0.48303E-04 15576   0.459E-01    0.573E-02
DAV:  19    -0.146284631639E+03   -0.29267E-04   -0.75231E-05 11912   0.251E-01    0.387E-02
DAV:  20    -0.146284649507E+03   -0.17868E-04   -0.18911E-05  8912   0.206E-01    0.215E-02
DAV:  21    -0.146284648009E+03    0.14982E-05   -0.13637E-05  7944   0.927E-02
   1 F= -.14628465E+03 E0= -.14626597E+03  d E =-.373546E-01  mag=    21.3057

N, as DFT relaxed it:
P42/mnm; a 3.963, b 3.963, c 5.140, α 90.0, β 90.0, γ 90.0
N 4f 0.902 0.902 0.000
N–N contacts of 1.10 Å.

The relaxation of N on the coarser k-mesh, printed by the script:
step  energy/eV  volume/Å³  force/(eV/Å)  pressure/GPa  cycles
   1  -36.09055     89.163        0.7985          0.74       8
   2   -36.0929     87.388        0.8177         0.817       9
   3  -36.09998     82.655        0.3877         0.419       8
   4  -36.10111     82.069        0.0048        -0.115       8
   5  -36.10132     81.142        0.0217        -0.126       8
   6  -36.10168     80.093        0.0029        -0.033       7
   7  -36.10164     80.718        0.0047        -0.097       9

VASP's OSZICAR for N, on the final 8×8×7 k-mesh:
       N       E                     dE             d eps       ncg     rms          rms(c)
DAV:   1    -0.361053631911E+02   -0.36105E+02   -0.62533E-01  2880   0.129E+01    0.654E-01
DAV:   2    -0.361016075789E+02    0.37556E-02   -0.13183E-02  3856   0.107E+00    0.344E-01
DAV:   3    -0.361016013554E+02    0.62235E-05   -0.34395E-03  4232   0.624E-01    0.723E-02
DAV:   4    -0.361016443095E+02   -0.42954E-04   -0.12937E-04  4576   0.113E-01    0.242E-02
DAV:   5    -0.361016557735E+02   -0.11464E-04   -0.96922E-06  3792   0.270E-02    0.373E-03
DAV:   6    -0.361016569957E+02   -0.12222E-05   -0.75123E-07  3240   0.107E-02    0.120E-03
DAV:   7    -0.361016577175E+02   -0.72180E-06   -0.36364E-07  3216   0.700E-03
   1 F= -.36101658E+02 E0= -.36101658E+02  d E =-.258981E-11

Sn, as DFT relaxed it:
Fd-3m (origin choice 1); a 6.544, b 6.544, c 6.544, α 90.0, β 90.0, γ 90.0
Sn 8a 0.500 0.000 0.500
Sn has 4 neighbours at 2.83 Å.

The relaxation of Sn on the coarser k-mesh, printed by the script:
step  energy/eV  volume/Å³  force/(eV/Å)  pressure/GPa  cycles
   1  -48.57804     71.139             0        -0.654      14
   2  -48.58011     69.725             0         0.218      12
   3  -48.58028     70.062             0         0.001      14

VASP's OSZICAR for Sn, on the final 9×9×9 k-mesh:
       N       E                     dE             d eps       ncg     rms          rms(c)
DAV:   1    -0.485970211314E+02   -0.48597E+02   -0.60300E-01  2976   0.164E+01    0.584E-01
DAV:   2    -0.486042666966E+02   -0.72456E-02   -0.38818E-02  3168   0.290E+00    0.401E-01
DAV:   3    -0.486097991851E+02   -0.55325E-02   -0.14732E-02  2928   0.149E+00    0.181E-01
DAV:   4    -0.486102419720E+02   -0.44279E-03   -0.28128E-03  2960   0.611E-01    0.309E-02
DAV:   5    -0.486102638534E+02   -0.21881E-04   -0.28416E-04  3456   0.176E-01    0.381E-02
DAV:   6    -0.486102612181E+02    0.26353E-05   -0.11530E-06  2976   0.160E-02    0.360E-02
DAV:   7    -0.486102214446E+02    0.39773E-04   -0.11948E-05  2960   0.109E-01    0.552E-03
DAV:   8    -0.486102307682E+02   -0.93236E-05   -0.28069E-06  3120   0.652E-02    0.463E-03
DAV:   9    -0.486102284939E+02    0.22743E-05   -0.89901E-08  2064   0.985E-03    0.262E-03
DAV:  10    -0.486102291471E+02   -0.65319E-06   -0.61877E-08  1952   0.871E-03    0.159E-03
DAV:  11    -0.486102281164E+02    0.10307E-05   -0.21577E-08  1872   0.566E-03    0.164E-04
DAV:  12    -0.486102280390E+02    0.77396E-07   -0.12748E-08  1824   0.137E-03
   1 F= -.48610228E+02 E0= -.48609965E+02  d E =-.526830E-03

The lowest states of the two searches for CoSn4S2O12, in the potential:
group  atoms  Å³/atom  meV/atom
P1        38    12.86       0.0
P1        38    12.89       0.1
P1        38    12.66       3.0
P1        38    12.95       3.9
P1        38    12.81       4.6
P1        38    12.82       4.7
P-1       38    13.90      42.6
P-1       38    13.91      42.8
P-1       38    14.01      44.8
P-1       38    14.01      45.2
P-1       38    13.93      48.1
P1        38    13.80      60.1

The lowest of them:
P1; a 6.335, b 6.679, c 12.055, α 103.6, β 99.5, γ 90.0
Co 0.093 0.940 0.738
Co 0.584 0.900 0.754
Sn 0.434 0.100 0.025
Sn 0.274 0.213 0.312
Sn 0.189 0.602 0.033
Sn 0.539 0.717 0.315
Sn 0.935 0.100 0.020
Sn 0.777 0.220 0.315
Sn 0.685 0.600 0.028
Sn 0.022 0.725 0.323
S 0.429 0.027 0.534
S 0.354 0.511 0.780
S 0.938 0.308 0.612
S 0.804 0.710 0.644
O 0.216 0.156 0.137
O 0.438 0.801 0.039
O 0.524 0.021 0.304
O 0.438 0.410 0.038
O 0.333 0.728 0.755
O 0.577 0.526 0.854
O 0.242 0.667 0.214
O 0.324 0.813 0.442
O 0.352 0.018 0.646
O 0.183 0.505 0.855
O 0.525 0.416 0.328
O 0.152 0.049 0.909
O 0.725 0.158 0.138
O 0.936 0.791 0.022
O 0.020 0.021 0.303
O 0.934 0.406 0.018
O 0.801 0.484 0.686
O 0.796 0.262 0.494
O 0.749 0.655 0.201
O 0.810 0.784 0.426
O 0.306 0.195 0.491
O 0.896 0.139 0.669
O 0.039 0.420 0.336
O 0.648 0.052 0.911
Co has 3 or 4 O at 1.91–2.25 Å; Sn has 6 O at 1.95–2.20 Å; S has 1 or 3 O at 1.50–1.70 Å.

The lowest states of the two searches for CoSn4SO10, in the potential:
group  atoms  Å³/atom  meV/atom
P1        16    13.07       0.0
P1        16    13.63       0.0
P1        16    13.09       0.5
P1        16    13.62       0.6
P1        16    13.66       1.8
P1        16    13.65       2.4
P1        32    12.76       6.0
P1        32    13.73       6.9
P1        32    13.65       8.2
P1        32    13.04      12.9
P1        32    13.12      14.7
P1        32    12.94      18.5

The lowest of them:
P1; a 3.988, b 6.659, c 8.582, α 97.9, β 103.4, γ 105.3
Co 0.402 0.893 0.431
Sn 0.442 0.673 0.729
Sn 0.134 0.069 0.756
Sn 0.370 0.173 0.113
Sn 0.077 0.285 0.431
S 0.319 0.636 0.068
O 0.245 0.356 0.694
O 0.520 0.218 0.377
O 0.274 0.602 0.483
O 0.975 0.992 0.493
O 0.321 0.837 0.183
O 0.917 0.206 0.181
O 0.980 0.743 0.750
O 0.593 0.741 0.978
O 0.532 0.523 0.176
O 0.583 0.997 0.718
Co has 6 O at 2.01–2.35 Å; Sn has 5 or 6 O at 1.99–2.36 Å; S has 3 O at 1.52–1.55 Å.

The lowest states of the two searches for Sn4S2N2O11, in the potential:
group  atoms  Å³/atom  meV/atom
P1        38    16.08       0.0
P1        19    15.77       5.9
P1        19    15.47       8.9
P1        19    15.06      10.0
P1        19    15.01      10.0
P1        19    15.09      10.1
P1        38    16.13      16.3
P1        38    16.18      19.8
P1        38    15.37      20.9
P1        38    15.60      24.3
P1        38    16.80      24.4
P1        38    15.94      24.6

The lowest of them:
P1; a 7.271, b 8.872, c 10.563, α 103.4, β 104.4, γ 103.4
Sn 0.545 0.766 0.574
Sn 0.522 0.509 0.797
Sn 0.871 0.632 0.295
Sn 0.287 0.949 0.321
Sn 0.620 0.400 0.498
Sn 0.466 0.094 0.705
Sn 0.789 0.947 0.955
Sn 0.256 0.497 0.221
S 0.573 0.799 0.144
S 0.126 0.495 0.544
S 0.644 0.278 0.049
S 0.978 0.996 0.565
N 0.155 0.790 0.846
N 0.074 0.698 0.883
N 0.101 0.355 0.860
N 0.957 0.267 0.843
O 0.851 0.868 0.603
O 0.446 0.948 0.521
O 0.174 0.060 0.683
O 0.539 0.875 0.033
O 0.560 0.902 0.270
O 0.252 0.670 0.584
O 0.243 0.408 0.618
O 0.426 0.638 0.101
O 0.636 0.604 0.659
O 0.778 0.786 0.168
O 0.499 0.602 0.399
O 0.149 0.700 0.267
O 0.072 0.420 0.396
O 0.951 0.499 0.588
O 0.490 0.210 0.908
O 0.546 0.267 0.150
O 0.893 0.124 0.554
O 0.020 0.918 0.441
O 0.788 0.182 0.051
O 0.573 0.306 0.686
O 0.758 0.446 0.066
O 0.587 0.933 0.766
Sn has 3 to 6 O at 1.94–2.50 Å (uncounted ones from 2.57); S has 4 O at 1.42–1.53 Å; N–N contacts of 1.10 Å.

The lowest of them:
P1; a 4.732, b 5.111, c 18.414, α 91.1, β 90.7, γ 90.4
Sn 0.415 0.721 0.231
Sn 0.961 0.679 0.811
Sn 0.467 0.708 0.954
Sn 0.915 0.711 0.118
Sn 0.027 0.209 0.232
Sn 0.461 0.199 0.810
Sn 0.972 0.190 0.954
Sn 0.521 0.202 0.118
N 0.946 0.194 0.647
N 0.987 0.103 0.594
N 0.971 0.728 0.418
N 0.006 0.611 0.467
N 0.438 0.644 0.647
N 0.503 0.648 0.590
N 0.501 0.212 0.413
N 0.488 0.142 0.469
O 0.879 0.802 0.919
O 0.375 0.586 0.846
O 0.380 0.090 0.918
O 0.875 0.295 0.846
Sn has 0 or 3 O at 2.11–2.12 Å; N–N contacts of 1.10 Å. Such a cell may have separated into a metal and a compound, so its energy needn't be one phase's.

The lowest states of the two searches for CoSO3, in the potential:
group  atoms  Å³/atom  meV/atom
P1        20    12.32       0.0
P1        20    12.88       2.7
P1        20    12.19       7.6
P1        40    13.10       8.3
P1        40    12.91       9.3
P1        20    12.14       9.4
P1        20    12.47      10.1
P1        20    12.52      10.3
Pm        20    12.17      11.6
P1        40    12.08      13.5
P1        40    13.54      16.7
P1        20    12.46      18.7

The lowest of them:
P1; a 6.381, b 6.389, c 6.422, α 95.2, β 103.6, γ 101.9
Co 0.352 0.081 0.131
Co 0.397 0.475 0.524
Co 0.857 0.615 0.904
Co 0.832 0.921 0.291
S 0.847 0.416 0.400
S 0.382 0.578 0.026
S 0.307 0.975 0.603
S 0.966 0.978 0.001
O 0.384 0.423 0.185
O 0.368 0.144 0.466
O 0.744 0.501 0.568
O 0.509 0.525 0.870
O 0.408 0.069 0.828
O 0.710 0.198 0.297
O 0.397 0.793 0.542
O 0.067 0.393 0.501
O 0.491 0.796 0.148
O 0.064 0.913 0.558
O 0.848 0.564 0.238
O 0.157 0.565 0.907
Co has 4 to 6 O at 2.00–2.30 Å; S has 0 or 4 O at 1.44–1.50 Å.

The lowest states of the two searches for CoSnS2O8, in the potential:
group  atoms  Å³/atom  meV/atom
P-1       24    12.86       0.0
P-1       24    13.04       1.0
P-1       24    13.04       1.0
P1        24    12.81       1.1
Cc        24    12.79       1.8
Cc        24    12.79       1.8
P-1       48    13.03       2.0
P-1       24    13.02       2.9
P-1       24    13.02       2.9
P1        36    13.02       3.5
P1        36    13.02       3.5
C2/c      24    13.18       3.9

The lowest of them:
P-1; a 4.810, b 4.840, c 14.830, α 87.1, β 88.1, γ 63.5
Co 1e 0.500 0.500 0.000
Co 1h 0.500 0.500 0.500
Sn 2i 0.458 0.602 0.250
S 2i 0.160 0.146 0.115
S 2i 0.849 0.873 0.390
O 2i 0.718 0.211 0.396
O 2i 0.576 0.141 0.915
O 2i 0.771 0.797 0.303
O 2i 0.155 0.107 0.216
O 2i 0.747 0.742 0.466
O 2i 0.211 0.418 0.092
O 2i 0.196 0.745 0.392
O 2i 0.863 0.187 0.081
Co has 6 O at 2.04–2.13 Å; Sn has 4 O at 2.26–2.67 Å (uncounted ones from 2.73); S has 4 O at 1.45–1.51 Å.

The lowest states of the two searches for Sn2SO5, in the potential:
group  atoms  Å³/atom  meV/atom
P-1       16    15.38       0.0
P-1       16    15.38       0.0
P-1       32    15.52       4.9
P-1       16    15.41       5.4
P-1       16    15.41       5.4
P-1       16    15.47       6.2
P-1       16    15.28       7.9
P-1       16    15.29       7.9
P-1       48    15.06      10.1
C2/c      32    16.03      12.2
P-1       16    15.36      14.7
P1        16    15.82      17.3

The lowest of them:
P-1; a 6.205, b 6.880, c 7.148, α 113.5, β 96.0, γ 112.6
Sn 2i 0.899 0.992 0.228
Sn 2i 0.592 0.287 0.577
S 2i 0.693 0.364 0.091
O 2i 0.726 0.611 0.202
O 2i 0.250 0.686 0.113
O 2i 0.146 0.667 0.771
O 2i 0.433 0.197 0.051
O 2i 0.705 0.021 0.444
Sn has 3 O at 2.05–2.34 Å; S has 4 O at 1.46–1.49 Å.

The lowest states of the two searches for CoSO2, in the potential:
group  atoms  Å³/atom  meV/atom
P21/m     16    13.26       0.0
P21/m     16    13.26       0.0
P1        16    12.99      10.6
P21       16    14.67      17.8
P1        32    13.18      19.4
P1        32    14.64      19.4
Pc        16    14.61      19.6
P-1       32    12.99      19.8
P-1       32    12.96      21.3
P1        32    13.10      22.6
P1        16    12.79      23.7
P1        64    14.66      30.7

The lowest of them:
P21/m; a 4.724, b 6.561, c 6.847, α 90.0, β 90.5, γ 90.0
Co 2d 0.500 0.000 0.500
Co 2e 0.865 0.750 0.213
S 2e 0.643 0.250 0.726
S 2e 0.001 0.750 0.739
O 4f 0.183 0.568 0.722
O 2e 0.843 0.750 0.919
O 2e 0.794 0.750 0.572
Co has 3 or 4 O at 2.02–2.20 Å; S has 0 or 4 O at 1.45–1.50 Å.
